# A search for the first reaction for S2: Zr5Po4F12

Its self-consistent runs, the preliminary ones and those for corrections included. Energies and band edges depend on the cutoff and k-points, and different programs and functionals share no zero. More runs aren't shown, and the results use them
| Program | Functional | Cutoff (eV) | Cell | Å³/atom | k-points | Energy (eV) | Pressure (GPa) | Largest force (eV/Å) |
| --- | --- | --- | --- | --- | --- | --- | --- | --- |
| VASP | r2scan+rvv10 (spin) | 500 | Zr4F16 | 12.027 | 11 | −224.07133 |  | 0.0439 |
| VASP | r2scan+rvv10 | 600 | Zr4F16 | 11.858 | 6 | −224.08646 | −0.092 | 0.0165 |
| VASP | r2scan+rvv10 | 600 | Zr4F16 | 11.858 | 32 | −224.08628 | −0.094 | 0.0166 |
| VASP | r2scan+rvv10 (spin) | 500 | Ga2P6 | 17.612 | 8 | −75.95983 |  | 0.2779 |
| VASP | r2scan+rvv10 | 600 | Ga2P6 | 17.514 | 12 | −75.99691 | 0.051 | 0.0132 |
| VASP | r2scan+rvv10 | 600 | Ga2P6 | 17.514 | 58 | −76.08281 | 0.145 | 0.0573 |
| VASP | r2scan+rvv10 (spin) | 500 | Ga1P1 | 20.194 | 10 | −20.81963 |  | 0.0000 |
| VASP | r2scan+rvv10 | 600 | Ga1P1 | 20.194 | 8 | −20.72876 | −0.029 | 0.0000 |
| VASP | r2scan+rvv10 | 600 | Ga1P1 | 20.194 | 29 | −20.86275 | −0.456 | 0.0000 |
| VASP | r2scan+rvv10 (spin) | 500 | Ga2P2 | 20.225 | 10 | −41.63101 |  | 0.0260 |
| VASP | r2scan+rvv10 | 600 | Ga2P2 | 20.152 | 8 | −41.53986 | 0.024 | 0.0051 |
| VASP | r2scan+rvv10 | 600 | Ga2P2 | 20.152 | 30 | −41.68630 | −0.246 | 0.0084 |
| VASP | r2scan+rvv10 (spin) | 500 | Ga2P2 | 20.269 | 10 | −41.11311 |  | 0.0640 |
| VASP | r2scan+rvv10 | 600 | Ga2P2 | 20.173 | 10 | −41.11874 | −0.017 | 0.0066 |
| VASP | r2scan+rvv10 | 600 | Ga2P2 | 20.173 | 35 | −41.12579 | 0.034 | 0.0225 |
| VASP | r2scan+rvv10 (spin) | 500 | Zr4P4 | 18.706 | 10 | −145.29836 |  | 0.0341 |
| VASP | r2scan+rvv10 | 600 | Zr4P4 | 18.593 | 14 | −145.48189 | 0.074 | 0.0363 |
| VASP | r2scan+rvv10 (spin) | 500 | Zr4P4 | 18.593 | 24 | −145.34746 |  | 0.1341 |
| VASP | r2scan+rvv10 | 500 | Zr4P4 | 18.593 | 24 | −145.34746 |  | 0.1343 |
| VASP | r2scan+rvv10 | 600 | Zr4P4 | 18.593 | 48 | −145.45975 | −0.011 | 0.0938 |
